# Charges and bonding: Cs3ReS3F, polymorph S8

Calculated with VASP (r²SCAN+rVV10, r²SCAN and HSE06).

The nominal charges in Cs3ReS3F are Cs +1, Re +4, S -2 and F -1.

Charges and bonding of Cs3ReS3F in polymorph S8
Structure: S8 (Cmc21), 32 atoms
Method: Bader basins of the density in r²SCAN with rVV10, by critic2

Bader charges (e) and basin volumes (Å³), as each element's mean (± is the change with lighter settings and to HSE06, and at least 0.01)
Cs: +0.83 ± 0.01, nominal charge +1, volume 34.8, sites from +0.81 to +0.84
Re: +1.00 ± 0.02, nominal charge +4, volume 19.0
S: -0.87 ± 0.01, nominal charge -2, volume 33.1, sites from -0.89 to -0.85
F: -0.88 ± 0.01, nominal charge -1, volume 17.2
Nominal charges are assumed with the formula, for every polymorph alike, and need not be this structure's oxidation states

Hirshfeld charges (e), as each element's mean
Cs +0.29, Re +0.17, S -0.20, F -0.43

Least density on the line between neighbours (e/Å³), as a mean, with their mean distance and the ELF there
Re–Re: 0.96 at 2.34 Å, ELF 0.44
Re–S: 0.95 at 2.20 Å, ELF 0.55
Cs–F: 0.11 at 2.98 Å, ELF 0.04
Cs–S: 0.08 at 3.51 Å, ELF 0.06
Cs–Cs: 0.04 at 3.98 Å, ELF 0.02

Range of the smooth density's electrostatic energy at the nuclei, among each element's sites (eV; not core levels: no exchange, correlation or one-centre terms)
Cs 0.76, Re 0.00, S 0.10, F 0.00

Wall time and hardware
Rough PBE steps, only to start the orbitals (for the charges), in VASP at 600 eV, 32 atoms of S8 (Cmc21), 4 k-points, 164 bands: 206 s on 16 CPU cores (Intel(R) Xeon(R) Processor @ 2.80GHz)
r²SCAN+rVV10, self-consistent (for the charges), in VASP at 600 eV, 32 atoms of S8 (Cmc21), 4 k-points, 164 bands: 370 s on 16 CPU cores (Intel(R) Xeon(R) Processor @ 2.80GHz)
r²SCAN+rVV10, ELF of converged orbitals (for the charges), in VASP at 600 eV, 32 atoms of S8 (Cmc21), 4 k-points, 164 bands: 14 s on 16 CPU cores (Intel(R) Xeon(R) Processor @ 2.80GHz)
Rough PBE steps, only to start the orbitals (for the charges' error bars), in VASP at 500 eV, 32 atoms of S8 (Cmc21), 3 k-points, 160 bands: 93 s on 16 CPU cores (AMD EPYC)
r²SCAN, self-consistent (for the charges' error bars), in VASP at 500 eV, 32 atoms of S8 (Cmc21), 3 k-points, 160 bands: 124 s on 16 CPU cores (AMD EPYC)
HSE06, self-consistent from converged r²SCAN orbitals (for the charges' error bars), in VASP at 500 eV, 32 atoms of S8 (Cmc21), 3 k-points, 160 bands: 1278 s on 16 CPU cores (AMD EPYC)
Bader basins in critic2, 32 atoms of S8 (Cmc21), grid 120×128×240: 11.1 s with 16 CPU threads (Intel(R) Xeon(R) Processor @ 2.80GHz)
Hirshfeld charges in critic2, 32 atoms of S8 (Cmc21), grid 120×128×240: 42.3 s with 16 CPU threads (Intel(R) Xeon(R) Processor @ 2.80GHz)
